# Phonons of SnO in DFT: Ca2Sn5I2O6

Calculated with VASP (r²SCAN+rVV10) and phonopy.

## The displacements

| Run | Atom | Displacement (Å) | Energy above the undisplaced cell (meV) | Restoring force over displacement (eV/Å²) | Electronic steps |
| --- | --- | --- | --- | --- | --- |
| 1 | Sn 1 | 0.0169 0.0000 −0.0107 | 2.79 | 10.116 | 15 |
| 2 | O 33 | 0.0169 0.0000 −0.0107 | 2.66 | 8.456 | 16 |
| 3 | Sn 1 | −0.0169 0.0000 0.0107 | 2.98 | 9.353 | 15 |
| 4 | O 33 | −0.0169 0.0000 0.0107 | 2.73 | 9.006 | 18 |

## The run that the report quotes

```
DAV:  12    -0.105354854572E+04    0.23604E-05   -0.22502E-05  7472   0.305E-02    0.371E-03
DAV:  13    -0.105354853643E+04    0.92815E-05   -0.81069E-06  5152   0.278E-02    0.434E-03
DAV:  14    -0.105354853050E+04    0.59300E-05   -0.10618E-06  4216   0.250E-02    0.325E-03
DAV:  15    -0.105354852349E+04    0.70132E-05   -0.92728E-07  4216   0.155E-02    0.237E-03
DAV:  16    -0.105354851447E+04    0.90243E-05   -0.12087E-06  4048   0.168E-02    0.191E-03
DAV:  17    -0.105354851752E+04   -0.30525E-05   -0.91849E-07  4000   0.194E-02    0.166E-03
DAV:  18    -0.105354851833E+04   -0.81534E-06   -0.90673E-07  3928   0.171E-02
   1 F= -.10535485E+04 E0= -.10535477E+04  d E =-.170547E-02
```

```
  FREE ENERGIE OF THE ION-ELECTRON SYSTEM (eV)
  ---------------------------------------------------
  free  energy   TOTEN  =     -1053.54851833 eV

  energy  without entropy=    -1053.54681286  energy(sigma->0) =    -1053.54766560
 POSITION                                       TOTAL-FORCE (eV/Angst)
 -----------------------------------------------------------------------------------
      9.48164     -5.69914     -9.56625         0.168268     -0.000644     -0.070835
     -1.89971     -5.69914      0.00000        -0.002032      0.000542     -0.002519
      1.89971     -5.69914      0.00000        -0.003184      0.004031      0.001835
      5.69914     -5.69914      0.00000         0.001706     -0.003700     -0.009403
     -1.89971     -1.89971      0.00000        -0.006231     -0.006638      0.001512
      1.89971     -1.89971      0.00000         0.002623      0.003780     -0.008079
      5.69914     -1.89971      0.00000        -0.004365      0.002720     -0.000062
      1.89971     -9.49856      0.00000        -0.009598     -0.000365     -0.014759
     -1.89971     -1.89971     -4.78845         0.001804     -0.000578      0.005860
      1.89971     -1.89971     -4.78845         0.000053      0.000405     -0.000926
      5.69914     -1.89971     -4.78845        -0.001524      0.004289      0.006120
      9.49856     -1.89971     -4.78845         0.000266      0.000377     -0.000740
      1.89971      1.89971     -4.78845         0.001722     -0.005635      0.005799
     -1.89971     -5.69914     -4.78845        -0.000437     -0.000344      0.000074
      1.89971     -5.69914     -4.78845         0.001023      0.001815      0.002280
      5.69914     -5.69914     -4.78845        -0.000481     -0.000152      0.000283
      0.00000      0.00000      0.00000        -0.018456     -0.030776     -0.004149
     -3.79942     -7.59885      0.00000        -0.017272      0.029023     -0.003968
      0.00000     -7.59885      0.00000        -0.002698      0.001438     -0.000450
      3.79942     -7.59885      0.00000        -0.017729      0.029634     -0.003946
     -3.79942     -3.79942      0.00000        -0.017374     -0.030711     -0.005054
      0.00000     -3.79942      0.00000        -0.000494      0.000611     -0.002507
      3.79943     -3.79942      0.00000         0.000021      0.001374     -0.000437
      7.59885     -3.79942      0.00000        -0.002388     -0.001194      0.000458
     -3.79942     -3.79942     -4.78845         0.001492     -0.001528      0.002840
      0.00000     -3.79942     -4.78845         0.001506      0.001644      0.002798
      3.79943     -3.79942     -4.78845        -0.006295     -0.000164      0.005102
      7.59885     -3.79942     -4.78845         0.001737     -0.000666      0.002308
      0.00000      0.00000     -4.78845         0.002024     -0.001149      0.002058
      3.79942      0.00000     -4.78845        -0.001941      0.000332      0.000655
      7.59885      0.00000     -4.78845         0.000141      0.000915      0.000067
      3.79942     -7.59885     -4.78845        -0.004099      0.000668      0.004387
      7.59885     -5.69914     -8.42895        -0.038722      0.000497      0.039251
      0.00000     -1.89971     -8.42895        -0.015589      0.000495      0.003394
      3.79942     -1.89971     -8.42895         0.003373     -0.000976     -0.005122
      7.59885     -1.89971     -8.42895        -0.002557     -0.008676     -0.008167
     11.39827     -1.89971     -8.42895         0.000770      0.007522     -0.000918
      3.79942      1.89971     -8.42895        -0.002091      0.008070     -0.008350
      7.59885      1.89971     -8.42895         0.000114     -0.006965     -0.002091
      3.79943     -5.69914     -8.42895         0.007451      0.000215     -0.006165
      7.59885     -5.69914     -3.64050        -0.000804      0.001327     -0.010781
      0.00000     -1.89971     -3.64050        -0.000690      0.000181     -0.009261
      3.79942     -1.89971     -3.64050         0.001690     -0.001293     -0.009076
      7.59885     -1.89971     -3.64050        -0.000059     -0.000546     -0.006533
     11.39827     -1.89971     -3.64050        -0.002053      0.000924     -0.007855
     -3.79943     -5.69914     -3.64050        -0.000027      0.001030     -0.009510
     -0.00000     -5.69914     -3.64050        -0.000181     -0.000863     -0.006130
      3.79943     -5.69914     -3.64050         0.001006     -0.000663     -0.009983
     -1.89971     -3.79942     -5.93641        -0.003405      0.001333      0.004050
      1.89971     -3.79942     -5.93641         0.001120     -0.000553      0.007984
      5.69914     -3.79942     -5.93641         0.001947     -0.001301     -0.001689
      9.49856     -3.79942     -5.93641        -0.003587     -0.000571      0.003846
      1.89971     -0.00000     -5.93641        -0.000548      0.001890      0.007235
      5.69914     -0.00000     -5.93641         0.000870     -0.001339      0.006118
      1.89971     -7.59885     -5.93641         0.001184     -0.001192      0.006476
      5.69914     -7.59885     -5.93641         0.000621      0.001895     -0.001713
     -1.89971     -3.79942     -1.14796         0.006342      0.001680      0.004724
      1.89971     -3.79942     -1.14796        -0.000118     -0.003321      0.007463
      5.69914     -3.79942     -1.14796         0.000808      0.000785      0.006297
      9.49856     -3.79942     -1.14796         0.005760      0.004487      0.011072
     -5.69914     -7.59885     -1.14796        -0.021833      0.008945      0.032041
     -1.89971     -7.59885     -1.14796         0.007627     -0.000714      0.003531
      1.89971     -7.59885     -1.14796         0.005901     -0.003314      0.011085
      5.69914     -7.59885     -1.14796        -0.022110     -0.008347      0.032173
 -----------------------------------------------------------------------------------
    total drift:                                0.001420     -0.001023     -0.000515
```

## Frequencies at the wave vectors that the supercell holds, in THz

(−0.250, 0.250, 0.000): 0.72 1.60 3.64 3.99 4.93 6.02 6.48 9.62 10.75 11.59 14.58 14.98

(0.000, 0.000, 0.500): 1.48 1.49 1.67 3.37 3.38 6.20 8.24 8.26 10.49 13.74 13.82 15.94

(−0.250, 0.250, 0.500): 1.87 2.02 3.45 4.05 4.84 5.93 7.03 9.81 11.20 11.34 12.94 15.62

(−0.375, −0.125, −0.250): 2.02 2.31 3.22 3.48 5.21 5.82 9.07 10.04 10.85 11.83 13.38 14.64

(0.500, 0.500, 0.000): 2.04 2.05 4.44 4.46 5.90 5.97 5.99 6.03 6.19 6.19 15.96 16.01

(0.500, 0.500, 0.500): 3.12 3.12 4.53 4.54 5.98 6.00 6.00 6.00 8.60 8.61 15.51 15.58

Further known sources of error: the electrons' incomplete convergence.
